# A search under pressure: Dy5Al2N3F12

DFT here is VASP in r²SCAN+rVV10.

P1 at 10 GPa, as DFT relaxed it:
Cm; a 25.261, b 3.588, c 5.490, α 90.0, β 98.2, γ 90.0
Dy 2a 0.974 0.500 0.747
Dy 2a 0.633 0.000 0.787
Dy 2a 0.713 0.500 0.333
Dy 2a 0.554 0.500 0.241
Dy 2a 0.821 0.000 0.628
Al 2a 0.828 0.500 0.114
Al 2a 0.922 0.000 0.160
N 2a 0.797 0.500 0.385
N 2a 0.851 0.000 0.060
N 2a 0.978 0.000 0.993
F 2a 0.631 0.500 0.062
F 2a 0.948 0.000 0.486
F 2a 0.779 0.500 0.847
F 2a 0.705 0.000 0.070
F 2a 0.560 0.000 0.975
F 2a 0.521 0.000 0.418
F 2a 0.727 0.000 0.565
F 2a 0.574 0.500 0.657
F 2a 0.920 0.500 0.228
F 2a 0.887 0.500 0.704
F 2a 0.620 0.000 0.381
F 2a 0.672 0.500 0.677
Dy has 7 to 9 N/F at 2.08–2.49 Å; Al has 4 or 5 N/F at 1.78–1.92 Å.

VASP's OSZICAR for P1 at 10 GPa, and the stress from its OUTCAR, to which the script adds a correction for the finite basis (the Pulay stress):
       N       E                     dE             d eps       ncg     rms          rms(c)
DAV:   1    -0.312710873107E+03   -0.31271E+03   -0.46432E+00  8672   0.161E+01    0.419E+00
DAV:   2    -0.312696437961E+03    0.14435E-01   -0.44847E-01  9080   0.485E+00    0.296E+00
DAV:   3    -0.312693122441E+03    0.33155E-02   -0.10928E-01  9784   0.231E+00    0.140E+00
DAV:   4    -0.312690753461E+03    0.23690E-02   -0.34375E-02  9688   0.168E+00    0.429E-01
DAV:   5    -0.312689974541E+03    0.77892E-03   -0.39067E-03  9208   0.506E-01    0.132E-01
DAV:   6    -0.312690008471E+03   -0.33930E-04   -0.89862E-04  9312   0.217E-01    0.845E-02
DAV:   7    -0.312689993549E+03    0.14922E-04   -0.86782E-05  9112   0.766E-02    0.244E-02
DAV:   8    -0.312689990858E+03    0.26910E-05   -0.36429E-05  8344   0.488E-02
   1 F= -.31268999E+03 E0= -.31268999E+03  d E =-.104087E-27
  in kB      97.06570    98.15811    97.84877     0.00000     0.00000    -0.17979
  external pressure =       97.69 kB  Pullay stress =        0.00 kB

P2 at 10 GPa, as DFT relaxed it:
Cm; a 13.234, b 3.503, c 10.164, α 90.0, β 95.7, γ 90.0
Dy 2a 0.874 0.500 0.526
Dy 2a 0.793 0.000 0.881
Dy 2a 0.570 0.500 0.717
Dy 2a 0.774 0.500 0.203
Dy 2a 0.624 0.000 0.424
Al 2a 0.944 0.000 0.319
Al 2a 0.519 0.000 0.086
N 2a 0.504 0.500 0.496
N 2a 0.807 0.000 0.356
N 2a 0.966 0.500 0.248
F 2a 0.652 0.000 0.127
F 2a 0.743 0.500 0.762
F 2a 0.968 0.500 0.722
F 2a 0.847 0.000 0.672
F 2a 0.845 0.000 0.094
F 2a 0.643 0.000 0.640
F 2a 0.626 0.500 0.287
F 2a 0.620 0.000 0.871
F 2a 0.531 0.500 0.038
F 2a 0.919 0.500 0.946
F 2a 0.733 0.500 0.987
F 2a 0.711 0.500 0.517
Dy has 8 or 9 N/F at 2.15–2.62 Å; Al has 4 or 5 N/F at 1.77–1.92 Å.

VASP's OSZICAR for P2 at 10 GPa, and the stress from its OUTCAR, to which the script adds a correction for the finite basis (the Pulay stress):
       N       E                     dE             d eps       ncg     rms          rms(c)
DAV:   1    -0.311934727237E+03   -0.31193E+03   -0.53967E+00 12848   0.177E+01    0.390E+00
DAV:   2    -0.311894308901E+03    0.40418E-01   -0.72723E-01 12880   0.668E+00    0.282E+00
DAV:   3    -0.311877400310E+03    0.16909E-01   -0.14081E-01 14160   0.324E+00    0.163E+00
DAV:   4    -0.311873891032E+03    0.35093E-02   -0.41774E-02 13456   0.171E+00    0.688E-01
DAV:   5    -0.311871454275E+03    0.24368E-02   -0.95297E-03 13784   0.827E-01    0.230E-01
DAV:   6    -0.311871865590E+03   -0.41132E-03   -0.39378E-03 11536   0.574E-01    0.163E-01
DAV:   7    -0.311871771504E+03    0.94086E-04   -0.29643E-04 13200   0.126E-01    0.682E-02
DAV:   8    -0.311871743292E+03    0.28212E-04   -0.13645E-04 13552   0.112E-01    0.179E-02
DAV:   9    -0.311871740278E+03    0.30135E-05   -0.64944E-05 13088   0.566E-02
   1 F= -.31187174E+03 E0= -.31187174E+03  d E =-.395285E-19
  in kB      97.70809    97.78822    97.58350     0.00000    -0.00000     0.08529
  external pressure =       97.69 kB  Pullay stress =        0.00 kB

P3 at 10 GPa, as DFT relaxed it:
P1; a 5.497, b 7.296, c 12.750, α 80.7, β 79.7, γ 88.9
Dy 0.280 0.779 0.926
Dy 0.226 0.188 0.252
Dy 0.666 0.893 0.408
Dy 0.794 0.982 0.093
Dy 0.353 0.085 0.626
Dy 0.311 0.281 0.919
Dy 0.228 0.688 0.253
Dy 0.662 0.396 0.402
Dy 0.789 0.481 0.088
Dy 0.384 0.583 0.627
Al 0.866 0.856 0.649
Al 0.853 0.110 0.834
Al 0.829 0.302 0.654
Al 0.821 0.534 0.841
N 0.621 0.840 0.579
N 0.929 0.065 0.695
N 0.041 0.033 0.935
N 0.601 0.346 0.572
N 0.707 0.340 0.795
N 0.043 0.527 0.930
F 0.952 0.938 0.248
F 0.557 0.017 0.905
F 0.983 0.624 0.698
F 0.923 0.146 0.396
F 0.062 0.233 0.102
F 0.609 0.236 0.041
F 0.426 0.134 0.445
F 0.370 0.968 0.145
F 0.146 0.856 0.553
F 0.279 0.821 0.756
F 0.633 0.191 0.242
F 0.310 0.913 0.341
F 0.953 0.438 0.244
F 0.536 0.526 0.950
F 0.105 0.394 0.570
F 0.924 0.645 0.395
F 0.058 0.725 0.102
F 0.612 0.754 0.046
F 0.432 0.636 0.446
F 0.378 0.466 0.150
F 0.686 0.756 0.805
F 0.240 0.307 0.753
F 0.632 0.686 0.245
F 0.295 0.412 0.347
Dy has 7 to 9 N/F at 2.11–2.51 Å; Al has 4 or 5 N/F at 1.76–1.90 Å.

VASP's OSZICAR for P3 at 10 GPa, and the stress from its OUTCAR, to which the script adds a correction for the finite basis (the Pulay stress):
       N       E                     dE             d eps       ncg     rms          rms(c)
DAV:   1    -0.625076120481E+03   -0.62508E+03   -0.95258E+00  7528   0.165E+01    0.618E+00
DAV:   2    -0.625020780722E+03    0.55340E-01   -0.94455E-01  8184   0.495E+00    0.393E+00
DAV:   3    -0.625019014616E+03    0.17661E-02   -0.28931E-01  8736   0.241E+00    0.197E+00
DAV:   4    -0.625010556742E+03    0.84579E-02   -0.77661E-02  8456   0.144E+00    0.669E-01
DAV:   5    -0.625009976044E+03    0.58070E-03   -0.52986E-03  8240   0.322E-01    0.209E-01
DAV:   6    -0.625010001962E+03   -0.25917E-04   -0.95891E-04  8688   0.129E-01    0.121E-01
DAV:   7    -0.625009981123E+03    0.20839E-04   -0.89600E-05  6056   0.452E-02    0.323E-02
DAV:   8    -0.625009985462E+03   -0.43393E-05   -0.16571E-05  4360   0.228E-02
   1 F= -.62500999E+03 E0= -.62500999E+03  d E =-.893885E-22
  in kB      97.81212    97.83284    97.32193     0.02098    -0.05663     0.19779
  external pressure =       97.66 kB  Pullay stress =        0.00 kB

S1 at 10 GPa, as DFT relaxed it:
Cc; a 7.158, b 24.802, c 5.873, α 90.0, β 100.2, γ 90.0
Dy 4a 0.011 0.949 0.787
Dy 4a 0.127 0.824 0.165
Dy 4a 0.114 0.738 0.657
Dy 4a 0.214 0.601 0.782
Dy 4a 0.960 0.631 0.183
Al 4a 0.141 0.502 0.011
Al 4a 0.757 0.536 0.878
N 4a 0.991 0.561 0.965
N 4a 0.675 0.507 0.595
N 4a 0.286 0.512 0.792
F 4a 0.228 0.811 0.550
F 4a 0.953 0.786 0.866
F 4a 0.583 0.761 0.762
F 4a 0.128 0.658 0.496
F 4a 0.980 0.669 0.838
F 4a 0.633 0.597 0.948
F 4a 0.312 0.776 0.981
F 4a 0.938 0.893 0.063
F 4a 0.363 0.685 0.827
F 4a 0.238 0.878 0.908
F 4a 0.789 0.880 0.650
F 4a 0.032 0.562 0.455
Dy has 6 to 9 N/F at 2.12–2.56 Å; Al has 4 N/F at 1.78–1.85 Å.

VASP's OSZICAR for S1 at 10 GPa, and the stress from its OUTCAR, to which the script adds a correction for the finite basis (the Pulay stress):
       N       E                     dE             d eps       ncg     rms          rms(c)
DAV:   1    -0.624552866403E+03   -0.62455E+03   -0.87278E+00  9280   0.164E+01    0.590E+00
DAV:   2    -0.624544808874E+03    0.80575E-02   -0.10734E+00 10136   0.482E+00    0.425E+00
DAV:   3    -0.624533721483E+03    0.11087E-01   -0.23021E-01 10848   0.259E+00    0.212E+00
DAV:   4    -0.624527769778E+03    0.59517E-02   -0.61679E-02 11024   0.140E+00    0.680E-01
DAV:   5    -0.624526716523E+03    0.10533E-02   -0.51888E-03 10272   0.378E-01    0.219E-01
DAV:   6    -0.624526927478E+03   -0.21095E-03   -0.16729E-03 10096   0.195E-01    0.135E-01
DAV:   7    -0.624526839276E+03    0.88202E-04   -0.12435E-04  9520   0.706E-02    0.601E-02
DAV:   8    -0.624526793716E+03    0.45560E-04   -0.93345E-05  8888   0.733E-02    0.168E-02
DAV:   9    -0.624526797575E+03   -0.38598E-05   -0.66722E-05  8176   0.389E-02
   1 F= -.62452680E+03 E0= -.62452680E+03  d E =-.237496E-29
  in kB      98.68127    98.70192    98.33222    -0.00000    -0.00000    -0.17509
  external pressure =       98.57 kB  Pullay stress =        0.00 kB

AlN at 10 GPa, as DFT relaxed it:
P63mc; a 3.061, b 3.061, c 4.888, α 90.0, β 90.0, γ 120.0
Al 2b 0.667 0.333 0.499
N 2b 0.667 0.333 0.881
Al has 4 N at 1.86–1.87 Å.

VASP's OSZICAR for AlN at 10 GPa, and the stress from its OUTCAR, to which the script adds a correction for the finite basis (the Pulay stress):
       N       E                     dE             d eps       ncg     rms          rms(c)
DAV:   1    -0.380068667727E+02   -0.38007E+02   -0.10392E+00  3008   0.389E+00    0.231E+00
DAV:   2    -0.380020268831E+02    0.48399E-02   -0.50565E-02  3936   0.117E+00    0.215E+00
DAV:   3    -0.380019807550E+02    0.46128E-04   -0.28678E-03  3472   0.202E-01    0.986E-01
DAV:   4    -0.380015900932E+02    0.39066E-03   -0.31724E-04  3360   0.134E-01    0.157E-01
DAV:   5    -0.380014887782E+02    0.10131E-03   -0.18267E-05  3872   0.218E-02    0.163E-02
DAV:   6    -0.380014842706E+02    0.45076E-05   -0.72067E-07  2784   0.394E-03    0.830E-03
DAV:   7    -0.380014773078E+02    0.69628E-05   -0.12104E-07  2624   0.350E-03    0.188E-03
DAV:   8    -0.380014783105E+02   -0.10027E-05   -0.15700E-08  2304   0.769E-04
   1 F= -.38001478E+02 E0= -.38001478E+02  d E =-.482187E-35
  in kB      98.09852    98.09852    98.33744     0.00000     0.00000     0.00000
  external pressure =       98.18 kB  Pullay stress =        0.00 kB
